# Phonons of Au in DFT: RbMgAuBr4

Calculated with VASP (r²SCAN+rVV10) and phonopy.

## The displacements

| Run | Atom | Displacement (Å) | Energy above the undisplaced cell (meV) | Restoring force over displacement (eV/Å²) | Electronic steps |
| --- | --- | --- | --- | --- | --- |
| 1 | Au 1 | −0.0047 −0.0189 −0.0047 | 1.23 | 6.080 | 9 |
| 2 | Au 1 | 0.0047 0.0189 0.0047 | 1.23 | 6.103 | 9 |

## The run that the report quotes

```
DAV:   3    -0.133454559903E+04   -0.18280E-01   -0.39256E-01 22796   0.296E+00    0.123E+00
DAV:   4    -0.133452301640E+04    0.22583E-01   -0.93340E-02 22792   0.198E+00    0.185E-01
DAV:   5    -0.133452383312E+04   -0.81672E-03   -0.37565E-03 22934   0.471E-01    0.103E-01
DAV:   6    -0.133452396319E+04   -0.13007E-03   -0.23660E-04 24232   0.104E-01    0.297E-02
DAV:   7    -0.133452399073E+04   -0.27539E-04   -0.19019E-05 19968   0.285E-02    0.104E-02
DAV:   8    -0.133452399487E+04   -0.41359E-05   -0.12908E-06  8888   0.113E-02    0.751E-03
DAV:   9    -0.133452399512E+04   -0.25732E-06   -0.10597E-06  8120   0.749E-03
   1 F= -.13345240E+04 E0= -.13345023E+04  d E =-.434809E-01
```

```
  FREE ENERGIE OF THE ION-ELECTRON SYSTEM (eV)
  ---------------------------------------------------
  free  energy   TOTEN  =     -1334.52399512 eV

  energy  without entropy=    -1334.48051421  energy(sigma->0) =    -1334.50225466
 POSITION                                       TOTAL-FORCE (eV/Angst)
 -----------------------------------------------------------------------------------
     -6.14942      0.01886      0.00471        -0.027092     -0.115928     -0.027092
     -6.15414      2.05138      2.05138        -0.001949      0.023516      0.027302
     -2.05138    -10.25690      2.05138         0.000036     -0.000800     -0.001634
     -2.05138     -8.20552      4.10276        -0.000064      0.001438     -0.000064
     -2.05138      0.00000      0.00000         0.000388     -0.000865     -0.000008
     -4.10276      0.00000      2.05138         0.009497     -0.007897      0.009497
     -6.15414     -6.15414      2.05138        -0.000031     -0.001205      0.000853
     -6.15414     -4.10276      4.10276        -0.000959      0.011930     -0.017645
     -6.15414      4.10276      0.00000         0.000216      0.005241      0.000216
     -2.05138     -8.20552     -0.00000         0.024798      0.021928     -0.001488
     -4.10276     -8.20552      2.05138        -0.000702      0.000504     -0.000702
     -4.10276     -6.15414      4.10276        -0.000455     -0.006734     -0.000649
     -4.10276      2.05138      0.00000         0.027302      0.023516     -0.001949
     -6.15414     -4.10276     -0.00000         0.000086      0.005245      0.000086
     -6.15414     -2.05138      2.05138        -0.000681      0.011644     -0.016443
     -4.10276     -6.15414     -0.00000         0.000853     -0.001205     -0.000031
     -4.10276     -4.10276      2.05138        -0.000163      0.000977     -0.000163
     -4.10276     -2.05138      4.10276         0.000507     -0.000864     -0.001996
     -2.05138     -6.15414      2.05138        -0.000649     -0.006734     -0.000455
     -2.05138     -4.10276      4.10276        -0.000848      0.000618     -0.000848
     -4.10276    -10.25690      4.10276        -0.001634     -0.000800      0.000036
     -6.15414      0.00000      4.10276        -0.000008     -0.000865      0.000388
     -2.05138    -12.30827      4.10276         0.009123     -0.007299      0.009123
     -2.05138     -4.10276     -0.00000        -0.017645      0.011930     -0.000959
     -6.15414     -8.20552      4.10276        -0.001488      0.021928      0.024798
     -4.10276     -2.05138     -0.00000        -0.016443      0.011644     -0.000681
     -2.05138     -2.05138      2.05138        -0.001996     -0.000864      0.000507
 -----------------------------------------------------------------------------------
    total drift:                                0.000387      0.000217      0.000387
```

## Frequencies at the wave vectors that the supercell holds, in THz

(0.333, 0.333, 0.333): 1.43 1.43 3.74

(0.444, 0.111, 0.111): 1.51 1.83 4.00

(0.111, −0.222, −0.222): 1.73 1.73 3.52

(0.000, 0.333, −0.333): 2.00 3.40 3.49

(0.444, −0.222, 0.444): 2.21 2.90 3.95

Further known sources of error: the electrons' incomplete convergence; the form of the fit or interpolation.
